# Searches of neighbouring compositions: Ta4Se3O19

DFT here is VASP in r²SCAN+rVV10. “The potential” is a learned interatomic potential.

Ta2SeO8, as DFT relaxed it:
I-4; a 10.206, b 10.206, c 5.887, α 90.0, β 90.0, γ 90.0
Ta 8g 0.856 0.698 0.836
Se 2a 0.000 0.000 0.000
Se 2c 0.000 0.500 0.250
O 8g 0.748 0.254 0.401
O 8g 0.863 0.495 0.398
O 8g 0.980 0.314 0.666
O 8g 0.400 0.582 0.665
Ta has 6 O at 1.87–2.20 Å; Se has 4 O at 1.64–1.65 Å.

The relaxation of Ta2SeO8 on the coarser k-mesh, printed by the script:
step   energy/eV  volume/Å³  force/(eV/Å)  pressure/GPa  cycles
   1  -372.04278    305.467        0.6134         2.161      10
   2  -372.00727    311.617         0.602         0.693      16
   3  -372.08649    306.358        0.0406        -0.164      12
   4  -372.08462    306.372        0.0631        -0.115      12
   5  -372.08816    306.572        0.0096          0.01      13

VASP's OSZICAR for Ta2SeO8, on the final 5×3×3 k-mesh:
       N       E                     dE             d eps       ncg     rms          rms(c)
DAV:   1    -0.372221976255E+03   -0.37222E+03   -0.53080E+00  6088   0.151E+01    0.808E+01
DAV:   2    -0.372088586513E+03    0.13339E+00   -0.44939E-01  7056   0.469E+00    0.486E+01
DAV:   3    -0.372098555251E+03   -0.99687E-02   -0.10438E-01  7312   0.312E+00    0.413E+00
DAV:   4    -0.372091971290E+03    0.65840E-02   -0.19452E-02  7080   0.144E+00    0.764E-01
DAV:   5    -0.372092292062E+03   -0.32077E-03   -0.94937E-03  7048   0.527E-01    0.265E-01
DAV:   6    -0.372092218947E+03    0.73115E-04   -0.27474E-03  7040   0.465E-01    0.129E-01
DAV:   7    -0.372092065703E+03    0.15324E-03   -0.46811E-04  6864   0.214E-01    0.105E-01
DAV:   8    -0.372092068534E+03   -0.28307E-05   -0.10874E-04  6240   0.487E-02    0.146E-02
DAV:   9    -0.372092065917E+03    0.26173E-05   -0.23314E-06  3436   0.166E-02
   1 F= -.37209207E+03 E0= -.37209207E+03  d E =-.193766E-31

Ta2Se2O11, as DFT relaxed it:
P1; a 5.459, b 8.919, c 9.364, α 67.9, β 90.0, γ 90.0
Ta 0.469 0.151 0.091
Ta 0.969 0.923 0.367
Ta 0.969 0.616 0.177
Ta 0.470 0.844 0.900
Se 0.968 0.403 0.932
Se 0.469 0.686 0.609
Se 0.467 0.364 0.335
Se 0.968 0.080 0.659
O 0.469 0.688 0.786
O 0.204 0.965 0.749
O 0.469 0.509 0.609
O 0.222 0.475 0.333
O 0.969 0.761 0.280
O 0.219 0.048 0.235
O 0.229 0.798 0.522
O 0.709 0.798 0.522
O 0.226 0.715 0.036
O 0.967 0.423 0.103
O 0.209 0.286 0.938
O 0.970 0.258 0.659
O 0.971 0.568 0.786
O 0.723 0.970 0.743
O 0.721 0.049 0.234
O 0.467 0.344 0.165
O 0.707 0.482 0.329
O 0.472 0.198 0.481
O 0.971 0.078 0.482
O 0.724 0.290 0.936
O 0.469 0.006 0.988
O 0.723 0.721 0.030
Ta has 6 O at 1.88–2.08 Å; Se has 4 O at 1.58–1.67 Å.

The relaxation of Ta2Se2O11 on the coarser k-mesh, printed by the script:
step   energy/eV  volume/Å³  force/(eV/Å)  pressure/GPa  cycles
   1  -439.32127    420.798        0.5332         2.593      10
   2  -439.29737    429.253        0.4847         1.623      12
   3  -439.38644    421.025        0.0576        -0.054      12
   4  -439.38969    423.184        0.0559         -0.21      12
   5  -439.39251    422.415        0.0257         0.115      12
   6  -439.39261    422.481        0.0204         0.087      12

VASP's OSZICAR for Ta2Se2O11, on the final 4×3×3 k-mesh:
       N       E                     dE             d eps       ncg     rms          rms(c)
DAV:   1    -0.439539691714E+03   -0.43954E+03   -0.61743E+00  7520   0.157E+01    0.803E+01
DAV:   2    -0.439398736353E+03    0.14096E+00   -0.48830E-01  8280   0.429E+00    0.490E+01
DAV:   3    -0.439408675475E+03   -0.99391E-02   -0.11390E-01  8584   0.283E+00    0.245E+00
DAV:   4    -0.439402224557E+03    0.64509E-02   -0.19523E-02  8368   0.141E+00    0.654E-01
DAV:   5    -0.439402559111E+03   -0.33455E-03   -0.97187E-03  8212   0.455E-01    0.238E-01
DAV:   6    -0.439402473191E+03    0.85921E-04   -0.29161E-03  8712   0.466E-01    0.127E-01
DAV:   7    -0.439402319572E+03    0.15362E-03   -0.50087E-04  8356   0.213E-01    0.728E-02
DAV:   8    -0.439402321530E+03   -0.19584E-05   -0.11531E-04  7424   0.424E-02    0.111E-02
DAV:   9    -0.439402317708E+03    0.38225E-05   -0.28729E-06  3780   0.181E-02
   1 F= -.43940232E+03 E0= -.43940232E+03  d E =-.305667E-15

Ta2Se3O14, as DFT relaxed it:
P1; a 5.364, b 7.650, c 13.916, α 81.0, β 89.5, γ 76.1
Ta 0.153 0.438 0.817
Ta 0.709 0.284 0.659
Ta 0.105 0.434 0.318
Ta 0.656 0.282 0.161
Se 0.613 0.592 0.954
Se 0.120 0.910 0.788
Se 0.273 0.113 0.533
Se 0.548 0.595 0.451
Se 0.017 0.897 0.289
Se 0.212 0.111 0.032
O 0.009 0.706 0.567
O 0.909 0.868 0.553
O 0.589 0.540 0.571
O 0.921 0.539 0.928
O 0.207 0.204 0.910
O 0.490 0.807 0.922
O 0.830 0.041 0.724
O 0.101 0.693 0.764
O 0.026 0.260 0.578
O 0.335 0.955 0.712
O 0.882 0.394 0.748
O 0.402 0.344 0.730
O 0.524 0.202 0.556
O 0.468 0.463 0.901
O 0.084 0.694 0.074
O 0.908 0.827 0.052
O 0.601 0.537 0.074
O 0.778 0.451 0.403
O 0.224 0.204 0.410
O 0.539 0.807 0.418
O 0.729 0.038 0.230
O 0.960 0.689 0.267
O 0.929 0.338 0.230
O 0.233 0.930 0.211
O 0.409 0.397 0.247
O 0.369 0.246 0.082
O 0.902 0.206 0.055
O 0.273 0.550 0.422
Ta has 6 O at 1.87–2.13 Å; Se has 3 or 4 O at 1.61–1.79 Å; O–O contacts of 1.21 Å.

The relaxation of Ta2Se3O14 on the coarser k-mesh, printed by the script:
step   energy/eV  volume/Å³  force/(eV/Å)  pressure/GPa  cycles
   1   -506.7379    546.732        0.7612         2.128      21
   2  -506.70615    535.867        0.7425         2.727      14
   3  -506.81283    549.688        0.0723        -0.294      15
   4  -506.80078    547.187        0.2052        -0.408      12
   5  -506.81988    545.863        0.0543          0.16      11
   6  -506.81801    546.779        0.0996         0.059      12
   7  -506.82045    547.393        0.0364         -0.05      14

VASP's OSZICAR for Ta2Se3O14, on the final 5×3×2 k-mesh:
       N       E                     dE             d eps       ncg     rms          rms(c)
DAV:   1     0.322497665770E+04    0.32250E+04   -0.14474E+05 11008   0.168E+03
DAV:   2    -0.195006971100E+03   -0.34200E+04   -0.31575E+04 17672   0.853E+02
DAV:   3    -0.624528139561E+03   -0.42952E+03   -0.42219E+03 16440   0.269E+02
DAV:   4    -0.645022303216E+03   -0.20494E+02   -0.20291E+02 17088   0.640E+01
DAV:   5    -0.645664805527E+03   -0.64250E+00   -0.63885E+00 17424   0.107E+01
DAV:   6    -0.645689902543E+03   -0.25097E-01   -0.25032E-01 16888   0.223E+00    0.639E+01
DAV:   7    -0.518902100491E+03    0.12679E+03   -0.26416E+01 15424   0.205E+01    0.513E+01
DAV:   8    -0.507765087251E+03    0.11137E+02   -0.11072E+02 16608   0.433E+01    0.412E+01
DAV:   9    -0.507769783030E+03   -0.46958E-02   -0.24789E+01 16424   0.260E+01    0.154E+01
DAV:  10    -0.506582938059E+03    0.11868E+01   -0.27466E+00 16376   0.811E+00    0.777E+00
DAV:  11    -0.506931647410E+03   -0.34871E+00   -0.19788E+00 16528   0.415E+00    0.299E+00
DAV:  12    -0.506825777178E+03    0.10587E+00   -0.35110E-01 16768   0.324E+00    0.255E+00
DAV:  13    -0.506853921552E+03   -0.28144E-01   -0.45233E-02 16272   0.122E+00    0.169E+00
DAV:  14    -0.506832558894E+03    0.21363E-01   -0.21550E-02 16592   0.821E-01    0.740E-01
DAV:  15    -0.506827574371E+03    0.49845E-02   -0.28691E-02 16560   0.815E-01    0.945E-02
DAV:  16    -0.506827811639E+03   -0.23727E-03   -0.14688E-03 17192   0.212E-01    0.144E-01
DAV:  17    -0.506827818743E+03   -0.71048E-05   -0.11030E-04 15272   0.477E-02
   1 F= -.50682782E+03 E0= -.50682782E+03  d E =-.303924E-55  mag=     4.0000

Ta2Se4O17, as DFT relaxed it:
P1; a 4.981, b 7.643, c 9.596, α 69.7, β 81.6, γ 81.0
Ta 0.583 0.210 0.044
Ta 0.978 0.847 0.877
Se 0.511 0.082 0.634
Se 0.467 0.628 0.132
Se 0.051 0.000 0.304
Se 0.089 0.435 0.783
O 0.109 0.407 0.428
O 0.456 0.652 0.482
O 0.371 0.032 0.190
O 0.397 0.429 0.110
O 0.160 0.634 0.805
O 0.779 0.032 0.954
O 0.865 0.181 0.170
O 0.789 0.649 0.044
O 0.980 0.807 0.291
O 0.179 0.029 0.716
O 0.287 0.267 0.905
O 0.904 0.375 0.392
O 0.528 0.048 0.475
O 0.287 0.796 0.000
O 0.637 0.625 0.561
O 0.697 0.878 0.743
O 0.772 0.411 0.872
Ta has 6 O at 1.90–2.05 Å; Se has 3 O at 1.62–1.80 Å; O–O contacts of 1.21 Å.

The relaxation of Ta2Se4O17 on the coarser k-mesh, printed by the script:
step   energy/eV  volume/Å³  force/(eV/Å)  pressure/GPa  cycles
   1  -286.91712    342.848        0.7849         1.893      20
   2  -286.92163    336.034        0.7869          2.26      12
   3  -286.97794    337.909         0.068         -0.02      12
   4  -286.97533    338.931        0.1106        -0.319      12
   5  -286.97978    338.004        0.1559         -0.13      12
   6  -286.98196    337.755        0.2655        -0.148      12
   7  -286.98465    337.755         0.103        -0.105      12
   8  -286.98627    337.328        0.1016         -0.04      12
   9  -286.98852    337.268        0.3065        -0.128      11
  10  -286.98985    337.215        0.2689        -0.161      11
  11  -286.99121    336.692        0.0832        -0.065      11
  12  -286.99381    336.065        0.1544         0.018      11
  13  -286.99488    336.739         0.121        -0.076      11
  14  -286.99539     336.35         0.049        -0.035      11
  15  -286.99481    336.276        0.3618        -0.091      11
  16  -286.99505    336.704        0.2612         0.024      11
  17  -286.99577    336.579        0.0445         -0.05      11
  18  -286.99584    336.454        0.1049        -0.028      10
  19  -286.99592    336.426        0.0469        -0.009      14
  20  -286.99593      336.8        0.0748        -0.036      12
  21  -286.99601    336.794        0.0361        -0.048      14

VASP's OSZICAR for Ta2Se4O17, on the final 5×3×3 k-mesh:
       N       E                     dE             d eps       ncg     rms          rms(c)
DAV:   1     0.184141230937E+04    0.18414E+04   -0.84882E+04  9568   0.164E+03
DAV:   2    -0.115338098991E+03   -0.19568E+04   -0.18204E+04 15480   0.821E+02
DAV:   3    -0.355876730848E+03   -0.24054E+03   -0.23584E+03 14496   0.254E+02
DAV:   4    -0.366175147744E+03   -0.10298E+02   -0.10205E+02 15088   0.579E+01
DAV:   5    -0.366470498247E+03   -0.29535E+00   -0.29445E+00 15328   0.888E+00
DAV:   6    -0.366479426725E+03   -0.89285E-02   -0.89171E-02 14744   0.165E+00    0.463E+01
DAV:   7    -0.293483094590E+03    0.72996E+02   -0.14800E+01 13168   0.209E+01    0.365E+01
DAV:   8    -0.287480833506E+03    0.60023E+01   -0.60395E+01 14528   0.420E+01    0.292E+01
DAV:   9    -0.287053415090E+03    0.42742E+00   -0.58024E+00 14528   0.144E+01    0.163E+01
DAV:  10    -0.286931206805E+03    0.12221E+00   -0.14051E+00 14720   0.749E+00    0.818E+00
DAV:  11    -0.287029620969E+03   -0.98414E-01   -0.57435E-01 13176   0.361E+00    0.305E+00
DAV:  12    -0.286998373473E+03    0.31247E-01   -0.11980E-01 14368   0.294E+00    0.107E+00
DAV:  13    -0.286996317799E+03    0.20557E-02   -0.29251E-02 14752   0.101E+00    0.282E-01
DAV:  14    -0.286996692813E+03   -0.37501E-03   -0.51178E-03 15320   0.455E-01    0.339E-01
DAV:  15    -0.286996972382E+03   -0.27957E-03   -0.24322E-03 15080   0.354E-01    0.194E-01
DAV:  16    -0.286996930937E+03    0.41444E-04   -0.59750E-04 14352   0.165E-01    0.126E-01
DAV:  17    -0.286996904072E+03    0.26865E-04   -0.30779E-04 14312   0.110E-01    0.381E-02
DAV:  18    -0.286996897441E+03    0.66312E-05   -0.24808E-05  9608   0.404E-02
   1 F= -.28699690E+03 E0= -.28699690E+03  d E =-.203094E-34  mag=     4.0000

O, as DFT relaxed it:
C2/m; a 5.628, b 3.272, c 4.215, α 90.0, β 121.6, γ 90.0
O 4i 0.521 0.500 0.156
O–O contacts of 1.21 Å.

The relaxation of O on the coarser k-mesh, printed by the script:
step  energy/eV  volume/Å³  force/(eV/Å)  pressure/GPa  cycles
   1    -11.602     37.096        1.6861          -3.3      19
   2   -11.6032     36.359        1.6812        -3.323      12
   3   -11.6108     32.084        1.4125         -2.62      13
   4  -11.61164     31.813        1.3278         3.004      12
   5  -11.62405     36.474        0.3525        -0.935      14
   6  -11.62739     34.811        0.1658        -0.515      12
   7  -11.62689     31.366        0.0635          0.44      13
   8  -11.63092     33.064        0.2554        -0.515      13
   9  -11.63252     32.194          0.31        -0.506      11
  10  -11.63317      32.34        0.2846         0.635      12
  11  -11.63546     32.888        0.1296        -0.302      12
  12  -11.63578     32.996        0.1049        -0.259      11
  13  -11.63597     33.188        0.0408        -0.013      12
  14  -11.63599     33.132        0.0681        -0.212      12
  15  -11.63602     33.067        0.0033        -0.077      12

VASP's OSZICAR for O, on the final 13×12×9 k-mesh:
       N       E                     dE             d eps       ncg     rms          rms(c)
DAV:   1     0.924235187546E+02    0.92424E+02   -0.59968E+03 53452   0.733E+02
DAV:   2    -0.907791549631E+01   -0.10150E+03   -0.86574E+02 66642   0.289E+02
DAV:   3    -0.157691580353E+02   -0.66912E+01   -0.65895E+01 77135   0.691E+01
DAV:   4    -0.158821616989E+02   -0.11300E+00   -0.11291E+00 70098   0.115E+01
DAV:   5    -0.158847937027E+02   -0.26320E-02   -0.26316E-02 74327   0.192E+00
DAV:   6    -0.158848735420E+02   -0.79839E-04   -0.79832E-04 71868   0.349E-01    0.607E+00
DAV:   7    -0.115517171239E+02    0.43332E+01   -0.76151E-01 62070   0.124E+01    0.411E+00
DAV:   8    -0.116418191329E+02   -0.90102E-01   -0.29687E-01 72993   0.553E+00    0.193E+00
DAV:   9    -0.116138669820E+02    0.27952E-01   -0.87754E-02 82262   0.281E+00    0.983E-01
DAV:  10    -0.116348087841E+02   -0.20942E-01   -0.29323E-02 63256   0.196E+00    0.320E-01
DAV:  11    -0.116356508221E+02   -0.84204E-03   -0.21245E-03 70067   0.524E-01    0.127E-01
DAV:  12    -0.116357506184E+02   -0.99796E-04   -0.32597E-04 62289   0.226E-01    0.687E-02
DAV:  13    -0.116358714025E+02   -0.12078E-03   -0.10593E-04 60684   0.107E-01    0.123E-02
DAV:  14    -0.116358758479E+02   -0.44454E-05   -0.63748E-06 76452   0.201E-02    0.783E-03
DAV:  15    -0.116358775286E+02   -0.16807E-05   -0.58867E-06 61994   0.245E-02    0.395E-03
DAV:  16    -0.116358774535E+02    0.75158E-07   -0.82432E-07 63200   0.829E-03
   1 F= -.11635877E+02 E0= -.11635877E+02  d E =-.857000E-19  mag=     2.0000

SeO2, as DFT relaxed it:
P42/mbc; a 8.278, b 8.278, c 5.065, α 90.0, β 90.0, γ 90.0
Se 8h 0.293 0.365 0.500
O 8h 0.328 0.559 0.500
O 8g 0.137 0.363 0.250
Se has 3 O at 1.64–1.81 Å.

The relaxation of SeO2 on the coarser k-mesh, printed by the script:
step   energy/eV  volume/Å³  force/(eV/Å)  pressure/GPa  cycles
   1   -223.5078    369.929         0.175        -1.127       9
   2  -223.56247    362.568        0.1992        -0.754      12
   3  -223.62285    347.287        0.0813         0.202      11
   4  -223.62374    347.027        0.0134         0.024      10

VASP's OSZICAR for SeO2, on the final 5×3×3 k-mesh:
       N       E                     dE             d eps       ncg     rms          rms(c)
DAV:   1    -0.223659881983E+03   -0.22366E+03   -0.29389E+00  2592   0.151E+01    0.148E+00
DAV:   2    -0.223638840662E+03    0.21041E-01   -0.26372E-01  2880   0.392E+00    0.798E-01
DAV:   3    -0.223638977102E+03   -0.13644E-03   -0.38000E-02  2712   0.102E+00    0.448E-01
DAV:   4    -0.223639726050E+03   -0.74895E-03   -0.10246E-02  2896   0.667E-01    0.141E-01
DAV:   5    -0.223639560886E+03    0.16516E-03   -0.96161E-04  2992   0.438E-01    0.461E-02
DAV:   6    -0.223639622071E+03   -0.61185E-04   -0.35070E-04  2744   0.103E-01    0.237E-02
DAV:   7    -0.223639632326E+03   -0.10255E-04   -0.19171E-05  1792   0.562E-02    0.816E-03
DAV:   8    -0.223639634572E+03   -0.22461E-05   -0.16170E-05  1200   0.404E-02
   1 F= -.22363963E+03 E0= -.22363963E+03  d E =-.484767E-21

The lowest states of the two searches for Ta2Se2O11, in the potential:
group  atoms  Å³/atom  meV/atom
P1        30    14.03       0.0
R32       15    13.81       0.7
R32       15    13.80       0.7
C2        15    13.90       2.7
C2        15    13.91       2.7
P-1       15    13.43       3.2
P-1       15    13.41       3.4
Cc        30    13.91       3.7
R-3m      15    14.15       7.9
R-3m      15    14.16       7.9
P1        15    14.92      16.9
P1        15    13.94      38.4

The lowest of them:
P1; a 5.435, b 8.934, c 9.336, α 68.2, β 90.0, γ 90.0
Ta 0.469 0.150 0.092
Ta 0.969 0.922 0.368
Ta 0.969 0.617 0.175
Ta 0.469 0.845 0.900
Se 0.968 0.401 0.932
Se 0.469 0.688 0.608
Se 0.468 0.366 0.335
Se 0.968 0.078 0.660
O 0.469 0.691 0.784
O 0.203 0.965 0.749
O 0.470 0.512 0.607
O 0.223 0.476 0.330
O 0.969 0.760 0.280
O 0.218 0.046 0.236
O 0.229 0.798 0.522
O 0.707 0.799 0.521
O 0.225 0.717 0.035
O 0.967 0.426 0.099
O 0.209 0.286 0.940
O 0.971 0.254 0.661
O 0.970 0.563 0.785
O 0.725 0.970 0.744
O 0.721 0.047 0.235
O 0.467 0.341 0.168
O 0.706 0.483 0.326
O 0.472 0.203 0.482
O 0.971 0.075 0.484
O 0.726 0.287 0.939
O 0.468 0.007 0.987
O 0.722 0.722 0.030
Ta has 6 O at 1.88–2.08 Å; Se has 4 O at 1.58–1.66 Å.

The lowest states of the two searches for Ta2SeO8, in the potential:
group   atoms  Å³/atom  meV/atom
I-4        22    13.88       0.0
I-4        22    13.88       0.0
P-1        22    14.27      10.7
P-1        22    13.52      11.4
P-1        22    13.52      11.4
P21/c      44    13.52      12.9
P1         22    14.08      21.2
P-421c     22    12.72      24.8
P-421c     22    12.72      24.8
P-1        22    13.70      28.1
C2         22    13.85      28.5
P1         22    13.28      34.2

The lowest of them:
I-4; a 10.187, b 10.187, c 5.887, α 90.0, β 90.0, γ 90.0
Ta 8g 0.144 0.697 0.163
Se 2a 0.000 0.000 0.000
Se 2d 0.000 0.500 0.750
O 8g 0.251 0.253 0.600
O 8g 0.136 0.495 0.602
O 8g 0.020 0.314 0.333
O 8g 0.600 0.581 0.338
Ta has 6 O at 1.85–2.20 Å; Se has 4 O at 1.62–1.64 Å.

The lowest states of the two searches for Ta2Se3O14, in the potential:
group  atoms  Å³/atom  meV/atom
P1        38    14.39       0.0
P1        19    14.51       3.2
P1        19    14.59       3.3
P1        38    14.27       9.2
P1        38    14.25      10.9
P1        19    14.13      13.5
P1        19    14.37      31.1
P1        38    14.09      31.8
P1        19    14.11      32.8
P1        38    14.19      33.7
P1        38    14.54      35.0
P1        19    14.02      35.0

The lowest of them:
P1; a 5.358, b 7.669, c 13.889, α 81.0, β 89.5, γ 76.0
Ta 0.148 0.440 0.816
Ta 0.706 0.282 0.660
Ta 0.107 0.435 0.317
Ta 0.660 0.279 0.161
Se 0.609 0.591 0.954
Se 0.117 0.909 0.789
Se 0.270 0.116 0.532
Se 0.551 0.594 0.452
Se 0.024 0.895 0.290
Se 0.216 0.112 0.030
O 0.010 0.710 0.565
O 0.903 0.870 0.553
O 0.588 0.536 0.571
O 0.913 0.537 0.927
O 0.206 0.206 0.910
O 0.488 0.804 0.925
O 0.828 0.042 0.726
O 0.094 0.695 0.764
O 0.024 0.258 0.578
O 0.332 0.954 0.714
O 0.883 0.394 0.747
O 0.402 0.346 0.731
O 0.521 0.201 0.557
O 0.460 0.467 0.902
O 0.082 0.698 0.072
O 0.903 0.828 0.052
O 0.602 0.532 0.073
O 0.782 0.455 0.404
O 0.223 0.207 0.411
O 0.539 0.805 0.420
O 0.737 0.038 0.231
O 0.966 0.689 0.266
O 0.927 0.341 0.231
O 0.238 0.930 0.212
O 0.410 0.394 0.246
O 0.378 0.241 0.081
O 0.910 0.205 0.056
O 0.280 0.549 0.421
Ta has 6 O at 1.86–2.13 Å; Se has 3 or 4 O at 1.60–1.78 Å; O–O contacts of 1.21 Å.

The lowest states of the two searches for Ta4SeO13, in the potential:
group  atoms  Å³/atom  meV/atom
P-1       36    13.54       0.0
P1        18    13.87       2.0
P-1       36    14.06       5.9
P-1       36    13.72       7.2
P1        36    13.02      13.5
P-1       36    13.57      14.9
P1        36    12.75      19.8
P1        36    13.26      26.1
P1        18    12.38      35.5
P1        18    12.92      35.7
P1        36    12.96      36.4
P1        36    13.09      37.8

The lowest of them:
P-1; a 7.359, b 8.050, c 8.900, α 107.6, β 103.3, γ 90.1
Ta 2i 0.006 0.251 0.246
Ta 2i 0.702 0.939 0.476
Ta 2i 0.706 0.351 0.529
Ta 2i 0.311 0.155 0.965
Se 2i 0.714 0.399 0.963
O 2i 0.850 0.147 0.570
O 2i 0.509 0.134 0.455
O 2i 0.641 0.352 0.768
O 2i 0.324 0.147 0.742
O 2i 0.905 0.505 0.671
O 2i 0.229 0.207 0.156
O 2i 0.782 0.319 0.338
O 2i 0.880 0.277 0.013
O 2i 0.138 0.208 0.436
O 2i 0.111 0.986 0.857
O 1h 0.500 0.500 0.500
O 2i 0.802 0.601 0.052
O 2i 0.454 0.649 0.960
O 1d 0.500 0.000 0.000
Ta has 5 or 6 O at 1.81–2.18 Å, not counting any longer bonds; Se has 4 O at 1.62–1.64 Å.

The lowest states of the two searches for Ta6Se2O21, in the potential:
group  atoms  Å³/atom  meV/atom
P1        58    14.16       0.0
P1        58    14.21       9.5
P1        58    14.14      11.8
P1        58    14.20      12.4
P1        58    14.37      12.4
P1        58    14.14      12.5
P1        58    13.46      21.8
P1        58    13.53      22.5
P1        58    13.41      22.7
P1        58    13.42      24.2
P1        58    13.38      26.1
P1        58    13.06      27.2

The lowest of them:
P1; a 7.255, b 7.425, c 15.527, α 88.3, β 79.5, γ 87.2
Ta 0.099 0.176 0.068
Ta 0.121 0.820 0.903
Ta 0.029 0.114 0.410
Ta 0.229 0.921 0.580
Ta 0.463 0.438 0.933
Ta 0.821 0.522 0.066
Ta 0.648 0.814 0.403
Ta 0.978 0.458 0.290
Ta 0.836 0.805 0.755
Ta 0.422 0.140 0.751
Ta 0.505 0.549 0.243
Ta 0.739 0.168 0.230
Se 0.921 0.595 0.546
Se 0.196 0.907 0.228
Se 0.799 0.357 0.786
Se 0.311 0.570 0.724
O 0.098 0.638 0.789
O 0.700 0.272 0.884
O 0.966 0.389 0.160
O 0.227 0.980 0.332
O 0.889 0.877 0.865
O 0.659 0.289 0.717
O 0.695 0.396 0.301
O 0.399 0.790 0.199
O 0.367 0.301 0.849
O 0.285 0.670 0.628
O 0.497 0.660 0.353
O 0.583 0.327 0.168
O 0.311 0.332 0.028
O 0.810 0.002 0.440
O 0.063 0.767 0.514
O 0.621 0.541 0.005
O 0.933 0.306 0.007
O 0.439 0.884 0.485
O 0.626 0.994 0.308
O 0.710 0.655 0.168
O 0.334 0.652 0.907
O 0.375 0.047 0.643
O 0.958 0.174 0.290
O 0.882 0.686 0.326
O 0.701 0.571 0.814
O 0.255 0.977 0.815
O 0.005 0.371 0.406
O 0.254 0.087 0.161
O 0.621 0.948 0.758
O 0.734 0.659 0.499
O 0.275 0.356 0.698
O 0.010 0.936 0.679
O 0.894 0.044 0.139
O 0.241 0.488 0.257
O 0.155 0.991 0.988
O 0.830 0.640 0.654
O 0.537 0.946 0.983
O 0.552 0.311 0.512
O 0.418 0.379 0.485
O 0.644 0.979 0.031
O 0.984 0.679 0.004
O 0.130 0.113 0.514
Ta has 5 or 6 O at 1.81–2.22 Å, not counting any longer bonds; Se has 3 O at 1.67–1.76 Å; O–O contacts of 1.21 Å.

The lowest states of the two searches for Ta2Se4O17, in the potential:
group  atoms  Å³/atom  meV/atom
P1        23    14.91       0.0
P1        46    14.92       2.7
P1        23    14.89      19.8
P1        46    15.42      20.4
P1        23    14.99      20.7
P1        23    16.14      20.8
P1        46    15.25      22.0
P1        23    14.13      28.3
P1        46    16.07      28.6
P1        23    14.89      34.6
P1        23    16.09      34.7
P1        46    16.19      34.9

The lowest of them:
P1; a 4.983, b 7.686, c 9.751, α 69.4, β 81.0, γ 80.6
Ta 0.587 0.211 0.042
Ta 0.973 0.849 0.878
Se 0.509 0.079 0.635
Se 0.460 0.627 0.128
Se 0.054 0.003 0.300
Se 0.096 0.439 0.786
O 0.075 0.404 0.443
O 0.485 0.637 0.477
O 0.369 0.038 0.186
O 0.398 0.430 0.106
O 0.158 0.635 0.809
O 0.777 0.033 0.953
O 0.865 0.177 0.167
O 0.780 0.652 0.042
O 0.992 0.808 0.294
O 0.182 0.026 0.721
O 0.295 0.272 0.903
O 0.910 0.388 0.371
O 0.525 0.041 0.481
O 0.278 0.793 0.001
O 0.634 0.620 0.568
O 0.697 0.882 0.745
O 0.781 0.411 0.875
Ta has 6 O at 1.89–2.04 Å; Se has 3 O at 1.60–1.78 Å; O–O contacts of 1.21 Å.
